# Excerpts of the DFT runs: K2Tl2Ag2Sn9Au3Cl27

Calculated with VASP (r²SCAN+rVV10).

The nominal charges in K2Tl2Ag2Sn9Au3Cl27 are K +1, Tl +1, Ag +1, Sn +2, Au +1 and Cl -1.

VASP, the last line of OSZICAR for every state that had DFT:
polymorph S2, state S1, 45 atoms: 1 F= -.73229277E+03 E0= -.73229277E+03  d E =-.622706E-76
    E0 / atoms = -732.29277 / 45 = -16.27317 eV
polymorph S2, state S2, 45 atoms: 1 F= -.73228593E+03 E0= -.73228593E+03  d E =-.106445E-61
    E0 / atoms = -732.28593 / 45 = -16.27302 eV
polymorph S6, state S6, 45 atoms: 1 F= -.73227076E+03 E0= -.73227076E+03  d E =-.374509E-73
    E0 / atoms = -732.27076 / 45 = -16.27268 eV
polymorph F1, state F1-1, 45 atoms: 1 F= -.73225564E+03 E0= -.73225564E+03  d E =-.202053E-43
    E0 / atoms = -732.25564 / 45 = -16.27235 eV
polymorph S2, state S4, 45 atoms: 1 F= -.73225026E+03 E0= -.73225026E+03  d E =-.142267E-86
    E0 / atoms = -732.25026 / 45 = -16.27223 eV
polymorph F1, state F1-6, 45 atoms: 1 F= -.73220749E+03 E0= -.73220749E+03  d E =-.149009E-53
    E0 / atoms = -732.20749 / 45 = -16.27128 eV
polymorph S13, state S13, 45 atoms: 1 F= -.73219577E+03 E0= -.73219577E+03  d E =-.352225E-61
    E0 / atoms = -732.19577 / 45 = -16.27102 eV
polymorph S13, state S19, 45 atoms: 1 F= -.73216329E+03 E0= -.73216329E+03  d E =-.682660E-60
    E0 / atoms = -732.16329 / 45 = -16.27030 eV
polymorph F1, state F1-15, 45 atoms: 1 F= -.73213397E+03 E0= -.73213397E+03  d E =-.749614E-29
    E0 / atoms = -732.13397 / 45 = -16.26964 eV
polymorph S25, state S25, 45 atoms: 1 F= -.73213409E+03 E0= -.73213409E+03  d E =-.298363E-79
    E0 / atoms = -732.13409 / 45 = -16.26965 eV
polymorph S27, state S27, 45 atoms: 1 F= -.73212710E+03 E0= -.73212710E+03  d E =-.437094-115
    E0 / atoms = -732.12710 / 45 = -16.26949 eV
polymorph S37, state S32, 45 atoms: 1 F= -.73205536E+03 E0= -.73205536E+03  d E =-.956378E-60
    E0 / atoms = -732.05536 / 45 = -16.26790 eV
polymorph S156, state S156, 45 atoms: 1 F= -.73204823E+03 E0= -.73204823E+03  d E =-.424312E-83
    E0 / atoms = -732.04823 / 45 = -16.26774 eV
polymorph S35, state S35, 45 atoms: 1 F= -.73204844E+03 E0= -.73204844E+03  d E =-.718573-110
    E0 / atoms = -732.04844 / 45 = -16.26774 eV
polymorph S37, state S37, 45 atoms: 1 F= -.73203221E+03 E0= -.73203221E+03  d E =-.332831E-75
    E0 / atoms = -732.03221 / 45 = -16.26738 eV
polymorph S153, state S153, 45 atoms: 1 F= -.73202307E+03 E0= -.73202307E+03  d E =-.363665E-33
    E0 / atoms = -732.02307 / 45 = -16.26718 eV
polymorph F1, state F1-51, 45 atoms: 1 F= -.73200923E+03 E0= -.73200923E+03  d E =-.826787E-19
    E0 / atoms = -732.00923 / 45 = -16.26687 eV
polymorph S168, state S168, 45 atoms: 1 F= -.73194874E+03 E0= -.73194874E+03  d E =-.781992E-53
    E0 / atoms = -731.94874 / 45 = -16.26553 eV
polymorph S192, state S192, 45 atoms: 1 F= -.73190438E+03 E0= -.73190438E+03  d E =-.827593-102
    E0 / atoms = -731.90438 / 45 = -16.26454 eV
polymorph F1, state F1-SQS, 45 atoms: 1 F= -.73003332E+03 E0= -.73003332E+03  d E =-.295990E-30
    E0 / atoms = -730.03332 / 45 = -16.22296 eV
The same for the competing phases that are in no reaction up to 1200 K:
Au, 1 atom: 1 F= -.49427329E+02 E0= -.49426746E+02  d E =-.116590E-02
    E0 / atoms = -49.42675 / 1 = -49.42675 eV
AgCl (a lone molecule), 2 atoms: 1 F= -.23309629E+02 E0= -.23309629E+02  d E =-.505013E-47
    E0 / atoms = -23.30963 / 2 = -11.65481 eV
KCl (a lone molecule), 2 atoms: 1 F= -.16180368E+02 E0= -.16180368E+02  d E =-.101511E-24
    E0 / atoms = -16.18037 / 2 = -8.09018 eV

VASP's OSZICAR for state S6:
       N       E                     dE             d eps       ncg     rms          rms(c)
DAV:   1    -0.732576188100E+03   -0.73258E+03   -0.11531E+01  9984   0.281E+01    0.553E+00
DAV:   2    -0.732281027055E+03    0.29516E+00   -0.23664E+00 10688   0.145E+01    0.506E+00
DAV:   3    -0.732271002836E+03    0.10024E-01   -0.55839E-01 11200   0.482E+00    0.377E+00
DAV:   4    -0.732263627537E+03    0.73753E-02   -0.20203E-01 10536   0.385E+00    0.106E+00
DAV:   5    -0.732273114944E+03   -0.94874E-02   -0.11585E-01 11200   0.209E+00    0.700E-01
DAV:   6    -0.732272869280E+03    0.24566E-03   -0.13553E-02 11200   0.912E-01    0.571E-01
DAV:   7    -0.732270643959E+03    0.22253E-02   -0.52871E-03  8024   0.910E-01    0.247E-01
DAV:   8    -0.732270956027E+03   -0.31207E-03   -0.86395E-03 10480   0.241E-01    0.107E-01
DAV:   9    -0.732270813342E+03    0.14269E-03   -0.81864E-04  8520   0.287E-01    0.620E-02
DAV:  10    -0.732270748075E+03    0.65267E-04   -0.50205E-04  8400   0.139E-01    0.272E-02
DAV:  11    -0.732270755899E+03   -0.78234E-05   -0.11838E-04  6208   0.135E-01
   1 F= -.73227076E+03 E0= -.73227076E+03  d E =-.374509E-73

VASP's OUTCAR for state S6, positions and forces, with the atoms in the order Cl Cl Cl Cl Cl Cl Cl Cl Cl Cl Cl Cl Cl Cl Cl Cl Cl Cl Cl Cl Cl Cl Cl Cl Cl Cl Cl K K Ag Ag Sn Sn Sn Sn Sn Sn Sn Sn Sn Au Au Au Tl Tl:
 POSITION                                       TOTAL-FORCE (eV/Angst)
 -----------------------------------------------------------------------------------
      5.25284     -2.62822     11.49582        -0.006177      0.003964      0.000601
      6.25971      5.74748     11.30589        -0.002224      0.000107      0.003171
      7.07610     -0.23766      2.19562         0.001950     -0.000077     -0.006479
      5.24442      2.88227      2.97885        -0.004730      0.004993     -0.010101
      9.07115      2.45554      3.79444         0.010874     -0.006599      0.016865
      9.19864     -0.15454      6.19271        -0.008175      0.005400     -0.002070
     -0.04785      3.33503      7.01437        -0.005156     -0.006319      0.001583
     -0.49146      7.46645      7.00792         0.002759     -0.003227      0.008471
     -0.02138      6.32070     10.42882         0.021647      0.009321     -0.003267
      3.46462      5.33032      5.17358        -0.002959      0.003854      0.005463
      4.96371      7.33294      7.58956         0.003265     -0.010875     -0.002204
      2.67280      4.93600      8.71384         0.003219     -0.004052     -0.006437
      2.30679      0.48296      7.73266         0.003900      0.002199      0.004942
      6.30890     -0.05857      8.46055        -0.002949     -0.023247     -0.016709
      4.57343      2.22503     10.30989        -0.019731      0.013312     -0.001798
      5.42347      6.34929      1.81340         0.009632     -0.005202      0.002565
      8.09838      2.74290      9.83665         0.047070      0.020477     -0.002516
      7.21221      5.25447      4.77673         0.004189      0.010727      0.001393
      9.54051     -1.66367      9.64754         0.004778      0.003062      0.005073
      2.35170     -0.66014     11.87021        -0.001621      0.006812      0.000467
      1.78158      5.49111      2.07854        -0.005878      0.009047     -0.006082
      1.06769      2.51250     10.90284         0.003858     -0.003877     -0.000015
      1.55617      9.30290      1.77662        -0.003178     -0.009194      0.000052
     -1.40453      7.84285      3.17684        -0.012470     -0.004779     -0.016751
      0.46759      0.51024      1.32905        -0.003762     -0.000383      0.000430
      4.34422     -1.25227      5.37006        -0.002956      0.000561      0.003905
      2.33013      1.60537      4.23587         0.008918     -0.002098      0.008805
      0.27667      5.48079      4.74619         0.003889     -0.000533     -0.001246
      3.89259     -2.15185      8.71422         0.005902     -0.004665      0.000436
      0.46341     -0.16000      4.05523        -0.000085      0.012044      0.016262
      3.81389      1.38323      1.32235         0.006007      0.018654      0.006956
      7.98476      1.08714      0.33810        -0.005632     -0.008570     -0.003106
      8.29026      2.12637      6.09117        -0.000692     -0.002108     -0.006229
     -1.86589      6.61728      8.83881        -0.000994      0.007464      0.002313
      4.57696      4.96946      7.28150        -0.012255      0.000852     -0.004074
      6.59263      0.97118     10.63938        -0.019938     -0.014253      0.004830
      6.95762      4.53386      2.41415         0.002713     -0.003633      0.002552
      0.81332      4.44858      0.12503        -0.002603     -0.009259     -0.003711
     -0.65367      8.54337      0.74686        -0.002630     -0.006302      0.010465
      3.86359      1.02080      6.02926        -0.001500      0.001534     -0.008281
      8.50045      3.74704      0.38702         0.008434     -0.000198     -0.001725
      5.75631      2.62028      6.74077        -0.005739      0.015906     -0.008316
      7.04390      4.47086      8.17941        -0.021012     -0.015292      0.014174
      3.33506      4.49086     12.03515        -0.002964     -0.002272     -0.004855
      5.51560      8.03953      4.48726         0.005008     -0.003271     -0.005803
 -----------------------------------------------------------------------------------
    total drift:                                0.000740      0.012298     -0.008282
